# Powder patterns and thermal motion: In2Ni3Si3, polymorph S33

DFT here is VASP in r²SCAN+rVV10. “The potential” is a learned interatomic potential.

The nominal charges in In2Ni3Si3 are In +3, Ni +2 and Si -4.

Conventional cell of polymorph S33 in DFT, without thermal expansion
| Space group | a (Å) | b | c | α (°) | β | γ |
| --- | --- | --- | --- | --- | --- | --- |
| Pmc2_1 | 3.758 | 13.874 | 4.684 | 90.0 | 90.0 | 90.0 |

Its highest X-ray peaks from 2θ = 3.1° to 70°, simulated for a wavelength of 1.5406 Å and lines 0.12° wide, each given by the reflection that adds the most at its top, and how far the learned potential's own cell would shift that
| h k l | d (Å) | 2θ (°) | Peak's height (highest = 100) | Shift in 2θ (°) |
| --- | --- | --- | --- | --- |
| 1 1 1 | 2.868 | 31.16 | 73 | −0.02 |
| 0 5 0 | 2.775 | 32.23 | 49 | 0.24 |
| 1 2 1 | 2.700 | 33.15 | 100 | 0.01 |
| 1 6 0 | 1.969 | 46.05 | 74 | 0.26 |
| 1 2 2 | 1.911 | 47.55 | 66 | −0.06 |
| 2 0 0 | 1.879 | 48.40 | 47 | 0.00 |

Mean square displacements in S33 at 300 K, in the learned potential (Å²)
| Si | Ni | In |
| --- | --- | --- |
| 0.0071 | 0.0079 | 0.0304 |

Limits and warnings
Texture, absorption, anomalous scattering and diffuse scattering are left out.
No thermal expansion could be calculated for S33, so its cell is the static one, and a warm sample's lines would shift.
Neutrons are strongly absorbed by natural In, and that absorption is left out.
With the force constants interpolated between the supercell's own wave vectors, S33 has imaginary modes down to 0.22i THz, which are left out of any sum that meets them. At q = (−15/31, −4/31, −14/31) in the conventional cell's reciprocal axes, interpolation gives 0.22i THz, and a supercell that holds that wave vector gives 0.19i THz. So the potential has a weak instability there, and values that hang on the lowest modes are unsure.
In S33 40% of the rms force at 600 K isn't harmonic, so its values at that temperature and above are rough.
No separate long-range electric term is added to the phonons, so the splitting of longitudinal from transverse optical modes is missing at Γ and rough near it.


DFT did not finish relaxing S33, so its peaks' angles, and their shifts in the learned potential's cell, are for a cell that isn't
  at DFT's minimum.